# Thermoelectric transport: K2NaCa6Ta6Tl2CuO24, polymorph F2

The nominal charges in K2NaCa6Ta6Tl2CuO24 are K +1, Na +1, Ca +2, Ta +5, Tl +1, Cu +1 and O -2.

Seebeck coefficient from the bands alone at 300 K, by net doping, for F2-1 with a gap of 3.45 eV, in μV/K (VASP, r²SCAN without spin–orbit coupling; BoltzTraP2; ± is the largest change with a tenth of the k-points left out)
| State | Carriers | 10¹⁸ per cm³ | 10¹⁹ | 10²⁰ | 10¹⁹, with the rate following the density of states |
| --- | --- | --- | --- | --- | --- |
| F2-1 | holes (too heavy for band transport) | +658 | +459 ± 1 | +261 | +472 |
| F2-1 | electrons | −595 | −396 ± 1 | −196 | −420 |

No power factor or zT
Neither is given for holes and electrons, since their scattering wasn't calculated.
